# A search under pressure: Rb3SrCaCdCl9

DFT here is VASP in r²SCAN+rVV10.

P1 at 5 GPa, as DFT relaxed it:
P1; a 8.041, b 8.550, c 11.837, α 87.8, β 89.4, γ 62.1
Rb 0.318 0.679 0.105
Rb 0.689 0.817 0.220
Rb 0.709 0.335 0.658
Rb 0.843 0.757 0.543
Rb 0.297 0.162 0.666
Rb 0.164 0.740 0.782
Sr 0.113 0.316 0.990
Sr 0.893 0.181 0.334
Ca 0.723 0.124 0.968
Ca 0.284 0.373 0.356
Cd 0.325 0.767 0.466
Cd 0.681 0.731 0.859
Cl 0.041 0.993 0.564
Cl 0.503 0.749 0.662
Cl 0.293 0.511 0.565
Cl 0.999 0.069 0.115
Cl 0.504 0.248 0.163
Cl 0.698 0.478 0.988
Cl 0.017 0.116 0.844
Cl 0.400 0.365 0.872
Cl 0.965 0.504 0.761
Cl 0.070 0.755 0.324
Cl 0.562 0.539 0.336
Cl 0.009 0.428 0.210
Cl 0.444 0.958 0.988
Cl 0.937 0.742 0.001
Cl 0.713 0.987 0.759
Cl 0.607 0.132 0.453
Cl 0.989 0.381 0.481
Cl 0.308 0.019 0.336
Rb has 7 to 9 Cl at 2.98–3.46 Å; Sr has 8 Cl at 2.78–3.24 Å; Ca has 8 Cl at 2.68–3.17 Å; Cd has 6 Cl at 2.50–2.71 Å.

VASP's OSZICAR for P1 at 5 GPa, and the stress from its OUTCAR, to which the script adds a correction for the finite basis (the Pulay stress):
       N       E                     dE             d eps       ncg     rms          rms(c)
DAV:   1    -0.369106333631E+03   -0.36911E+03   -0.10701E-04  6484   0.347E-02    0.915E-02
DAV:   2    -0.369106334077E+03   -0.44603E-06   -0.61302E-06  3664   0.155E-02    0.866E-02
DAV:   3    -0.369106334199E+03   -0.12276E-06   -0.73818E-06  3448   0.161E-02    0.113E-02
DAV:   4    -0.369106334426E+03   -0.22613E-06   -0.38424E-06  3168   0.146E-02    0.611E-03
DAV:   5    -0.369106334319E+03    0.10627E-06   -0.18354E-06  3064   0.903E-03
   1 F= -.36910633E+03 E0= -.36910633E+03  d E =-.180822E-34
  in kB      49.55243    49.76337    49.50648    -0.12383     0.04406     0.16928
  external pressure =       49.61 kB  Pullay stress =        0.00 kB

P2 at 5 GPa, as DFT relaxed it:
P1; a 8.100, b 8.566, c 11.803, α 91.7, β 90.8, γ 118.0
Rb 0.030 0.341 0.100
Rb 0.513 0.201 0.219
Rb 0.950 0.656 0.657
Rb 0.394 0.239 0.548
Rb 0.541 0.830 0.661
Rb 0.095 0.261 0.788
Sr 0.930 0.822 0.326
Sr 0.336 0.625 0.353
Ca 0.147 0.872 0.969
Ca 0.604 0.699 0.979
Cd 0.910 0.231 0.467
Cd 0.582 0.257 0.860
Cl 0.960 0.002 0.565
Cl 0.744 0.245 0.663
Cl 0.194 0.482 0.572
Cl 0.918 0.936 0.107
Cl 0.225 0.785 0.174
Cl 0.826 0.523 0.983
Cl 0.868 0.881 0.836
Cl 0.261 0.635 0.898
Cl 0.530 0.491 0.766
Cl 0.173 0.230 0.323
Cl 0.907 0.460 0.334
Cl 0.550 0.579 0.186
Cl 0.615 0.043 0.990
Cl 0.320 0.238 0.000
Cl 0.298 0.997 0.760
Cl 0.249 0.866 0.465
Cl 0.637 0.605 0.471
Cl 0.669 0.981 0.340
Rb has 7 to 9 Cl at 2.97–3.55 Å; Sr has 8 or 9 Cl at 2.77–3.19 Å; Ca has 7 Cl at 2.64–2.93 Å; Cd has 6 Cl at 2.49–2.75 Å.

VASP's OSZICAR for P2 at 5 GPa, and the stress from its OUTCAR, to which the script adds a correction for the finite basis (the Pulay stress):
       N       E                     dE             d eps       ncg     rms          rms(c)
DAV:   1    -0.369196052661E+03   -0.36920E+03   -0.71623E+00  4032   0.105E+01    0.131E+01
DAV:   2    -0.369199471070E+03   -0.34184E-02   -0.11948E+00  4952   0.418E+00    0.101E+01
DAV:   3    -0.369163680276E+03    0.35791E-01   -0.23202E-01  5632   0.210E+00    0.630E+00
DAV:   4    -0.369175764197E+03   -0.12084E-01   -0.17840E-01  5320   0.122E+00    0.281E+00
DAV:   5    -0.369169770152E+03    0.59940E-02   -0.43559E-02  5344   0.698E-01    0.184E+00
DAV:   6    -0.369169875054E+03   -0.10490E-03   -0.15202E-02  5520   0.354E-01    0.114E+00
DAV:   7    -0.369170006615E+03   -0.13156E-03   -0.32239E-03  6096   0.189E-01    0.999E-01
DAV:   8    -0.369169889452E+03    0.11716E-03   -0.65829E-04  5432   0.102E-01    0.317E-01
DAV:   9    -0.369169964387E+03   -0.74935E-04   -0.67578E-04  4600   0.669E-02    0.288E-01
DAV:  10    -0.369169932156E+03    0.32230E-04   -0.78096E-05  4296   0.406E-02    0.827E-02
DAV:  11    -0.369169932363E+03   -0.20712E-06   -0.14395E-05  2936   0.207E-02
   1 F= -.36916993E+03 E0= -.36916993E+03  d E =-.255265E-17
  in kB      49.58699    49.76183    49.46579    -0.07839     0.04091     0.07437
  external pressure =       49.60 kB  Pullay stress =        0.00 kB

P3 at 5 GPa, as DFT relaxed it:
P1; a 8.048, b 8.558, c 11.880, α 87.5, β 89.1, γ 62.0
Rb 0.311 0.657 0.103
Rb 0.694 0.789 0.216
Rb 0.705 0.344 0.655
Rb 0.832 0.764 0.541
Rb 0.286 0.172 0.659
Rb 0.151 0.745 0.779
Sr 0.719 0.124 0.972
Sr 0.895 0.177 0.327
Ca 0.093 0.311 0.979
Ca 0.293 0.372 0.358
Cd 0.319 0.771 0.466
Cd 0.669 0.743 0.858
Cl 0.036 0.001 0.561
Cl 0.492 0.756 0.665
Cl 0.282 0.520 0.566
Cl 0.028 0.063 0.111
Cl 0.553 0.221 0.186
Cl 0.700 0.482 0.991
Cl 0.022 0.119 0.837
Cl 0.365 0.380 0.891
Cl 0.951 0.511 0.760
Cl 0.061 0.764 0.323
Cl 0.554 0.539 0.337
Cl 0.055 0.414 0.191
Cl 0.436 0.964 0.991
Cl 0.930 0.741 0.996
Cl 0.699 0.999 0.754
Cl 0.606 0.145 0.465
Cl 0.979 0.393 0.467
Cl 0.320 0.018 0.343
Rb has 7 to 9 Cl at 2.97–3.67 Å; Sr has 8 or 9 Cl at 2.81–3.24 Å; Ca has 7 or 8 Cl at 2.65–3.04 Å; Cd has 6 Cl at 2.50–2.74 Å.

VASP's OSZICAR for P3 at 5 GPa, and the stress from its OUTCAR, to which the script adds a correction for the finite basis (the Pulay stress):
       N       E                     dE             d eps       ncg     rms          rms(c)
DAV:   1    -0.369135568282E+03   -0.36914E+03   -0.68693E+00  3928   0.102E+01    0.135E+01
DAV:   2    -0.369146687430E+03   -0.11119E-01   -0.10488E+00  5024   0.397E+00    0.110E+01
DAV:   3    -0.369128287104E+03    0.18400E-01   -0.19737E-01  5832   0.189E+00    0.634E+00
DAV:   4    -0.369135491477E+03   -0.72044E-02   -0.12320E-01  5320   0.102E+00    0.299E+00
DAV:   5    -0.369132002733E+03    0.34887E-02   -0.30014E-02  5464   0.575E-01    0.130E+00
DAV:   6    -0.369131712352E+03    0.29038E-03   -0.89660E-03  5616   0.297E-01    0.471E-01
DAV:   7    -0.369131825165E+03   -0.11281E-03   -0.21486E-03  6120   0.152E-01    0.654E-01
DAV:   8    -0.369131903415E+03   -0.78250E-04   -0.38942E-04  4800   0.655E-02    0.810E-01
DAV:   9    -0.369131904115E+03   -0.70059E-06   -0.23781E-04  5056   0.562E-02    0.811E-01
DAV:  10    -0.369131888410E+03    0.15705E-04   -0.21697E-04  4616   0.925E-02    0.235E-01
DAV:  11    -0.369131877572E+03    0.10838E-04   -0.26011E-04  4136   0.430E-02    0.213E-01
DAV:  12    -0.369131850629E+03    0.26943E-04   -0.26218E-05  3152   0.198E-02    0.205E-01
DAV:  13    -0.369131823320E+03    0.27309E-04   -0.71747E-05  3888   0.239E-02    0.162E-01
DAV:  14    -0.369131815607E+03    0.77130E-05   -0.11609E-05  2424   0.160E-02
   1 F= -.36913182E+03 E0= -.36913182E+03  d E =-.237386E-35
  in kB      49.65902    49.79983    49.43728    -0.05743    -0.00273     0.08410
  external pressure =       49.63 kB  Pullay stress =        0.00 kB

RbCdCl3 at 5 GPa, as DFT relaxed it:
Pnma; a 8.426, b 3.885, c 14.226, α 90.0, β 90.0, γ 90.0
Rb 4c 0.082 0.750 0.672
Cd 4c 0.334 0.750 0.438
Cl 4c 0.467 0.750 0.607
Cl 4c 0.837 0.750 0.496
Cl 4c 0.301 0.250 0.783
Rb has 9 Cl at 3.11–3.38 Å; Cd has 6 Cl at 2.48–2.65 Å.

VASP's OSZICAR for RbCdCl3 at 5 GPa, and the stress from its OUTCAR, to which the script adds a correction for the finite basis (the Pulay stress):
       N       E                     dE             d eps       ncg     rms          rms(c)
DAV:   1    -0.246906827818E+03   -0.24691E+03   -0.74309E+00  4352   0.132E+01    0.101E+01
DAV:   2    -0.246730842086E+03    0.17599E+00   -0.16010E+00  4786   0.723E+00    0.489E+00
DAV:   3    -0.246684613416E+03    0.46229E-01   -0.29354E-01  6040   0.236E+00    0.677E+00
DAV:   4    -0.246701291359E+03   -0.16678E-01   -0.74018E-02  4994   0.109E+00    0.989E+00
DAV:   5    -0.246687983738E+03    0.13308E-01   -0.51633E-02  4584   0.126E+00    0.279E+00
DAV:   6    -0.246692091851E+03   -0.41081E-02   -0.49870E-02  5514   0.590E-01    0.234E+00
DAV:   7    -0.246692245077E+03   -0.15323E-03   -0.56242E-03  6404   0.239E-01    0.294E+00
DAV:   8    -0.246691975070E+03    0.27001E-03   -0.43974E-04  5620   0.712E-02    0.264E+00
DAV:   9    -0.246689439736E+03    0.25353E-02   -0.25985E-03  4810   0.195E-01    0.859E-01
DAV:  10    -0.246689035784E+03    0.40395E-03   -0.37312E-03  5252   0.162E-01    0.466E-01
DAV:  11    -0.246689002658E+03    0.33126E-04   -0.70091E-04  5952   0.923E-02    0.874E-01
DAV:  12    -0.246689028037E+03   -0.25379E-04   -0.20767E-04  4304   0.426E-02    0.816E-01
DAV:  13    -0.246689068515E+03   -0.40478E-04   -0.60048E-05  4392   0.288E-02    0.578E-01
DAV:  14    -0.246688951770E+03    0.11675E-03   -0.14594E-04  4592   0.530E-02    0.196E-01
DAV:  15    -0.246688949988E+03    0.17813E-05   -0.12567E-04  4360   0.279E-02    0.184E-01
DAV:  16    -0.246688947502E+03    0.24865E-05   -0.34654E-06  2440   0.123E-02
   1 F= -.24668895E+03 E0= -.24668895E+03  d E =-.486201E-25
  in kB      49.52086    49.71589    49.83366     0.00000     0.00000     0.00000
  external pressure =       49.69 kB  Pullay stress =        0.00 kB

RbCaCl3 at 5 GPa, as DFT relaxed it:
Pnma; a 8.370, b 4.043, c 14.382, α 90.0, β 90.0, γ 90.0
Rb 4c 0.587 0.250 0.826
Ca 4c 0.830 0.250 0.062
Cl 4c 0.471 0.250 0.608
Cl 4c 0.689 0.250 0.221
Cl 4c 0.340 0.250 0.007
Rb has 9 Cl at 3.14–3.35 Å; Ca has 6 Cl at 2.57–2.72 Å.

VASP's OSZICAR for RbCaCl3 at 5 GPa, and the stress from its OUTCAR, to which the script adds a correction for the finite basis (the Pulay stress):
       N       E                     dE             d eps       ncg     rms          rms(c)
DAV:   1    -0.230526678075E+03   -0.23053E+03   -0.42174E+00  4576   0.994E+00    0.499E+00
DAV:   2    -0.230531079957E+03   -0.44019E-02   -0.23358E-01  6208   0.225E+00    0.408E+00
DAV:   3    -0.230535012122E+03   -0.39322E-02   -0.71349E-02  5808   0.104E+00    0.241E+00
DAV:   4    -0.230535568905E+03   -0.55678E-03   -0.12418E-02  6032   0.489E-01    0.790E-01
DAV:   5    -0.230535210503E+03    0.35840E-03   -0.31820E-03  6272   0.221E-01    0.507E-01
DAV:   6    -0.230535266444E+03   -0.55941E-04   -0.75879E-04  6344   0.111E-01    0.458E-01
DAV:   7    -0.230535278052E+03   -0.11608E-04   -0.61546E-05  5280   0.372E-02    0.264E-01
DAV:   8    -0.230535275795E+03    0.22574E-05   -0.42361E-05  4320   0.271E-02
   1 F= -.23053528E+03 E0= -.23053528E+03  d E =-.201588E-21
  in kB      49.56244    49.30925    49.54937     0.00000     0.00000     0.00000
  external pressure =       49.47 kB  Pullay stress =        0.00 kB

SrCl2 at 5 GPa, as DFT relaxed it:
Pnma; a 7.260, b 4.332, c 8.758, α 90.0, β 90.0, γ 90.0
Sr 4c 0.750 0.250 0.622
Cl 4c 0.971 0.250 0.329
Cl 4c 0.645 0.750 0.432
Sr has 9 Cl at 2.82–3.25 Å.

VASP's OSZICAR for SrCl2 at 5 GPa, and the stress from its OUTCAR, to which the script adds a correction for the finite basis (the Pulay stress):
       N       E                     dE             d eps       ncg     rms          rms(c)
DAV:   1    -0.158719443405E+03   -0.15872E+03   -0.26196E+00  1676   0.852E+00    0.217E+01
DAV:   2    -0.158710656188E+03    0.87872E-02   -0.76680E-02  2032   0.135E+00    0.119E+01
DAV:   3    -0.158706942020E+03    0.37142E-02   -0.65698E-02  1968   0.114E+00    0.948E-01
DAV:   4    -0.158706162917E+03    0.77910E-03   -0.89654E-03  1936   0.419E-01    0.105E+00
DAV:   5    -0.158706227540E+03   -0.64623E-04   -0.52181E-04  2064   0.978E-02    0.262E-01
DAV:   6    -0.158706219471E+03    0.80696E-05   -0.12382E-04  1992   0.551E-02    0.143E-01
DAV:   7    -0.158706221184E+03   -0.17135E-05   -0.10341E-05  1608   0.164E-02
   1 F= -.15870622E+03 E0= -.15870622E+03  d E =-.479864E-34
  in kB      49.71141    49.52375    49.74273     0.00000     0.00000     0.00000
  external pressure =       49.66 kB  Pullay stress =        0.00 kB

RbCl at 5 GPa, as DFT relaxed it:
Pm-3m; a 3.703, b 3.703, c 3.703, α 90.0, β 90.0, γ 90.0
Rb 1b 0.500 0.500 0.500
Cl 1a 0.000 0.000 0.000
Rb has 8 Cl at 3.21 Å.

VASP's OSZICAR for RbCl at 5 GPa, and the stress from its OUTCAR, to which the script adds a correction for the finite basis (the Pulay stress):
       N       E                     dE             d eps       ncg     rms          rms(c)
DAV:   1    -0.260269320760E+02   -0.26027E+02   -0.37791E-01  1280   0.252E+00    0.396E+00
DAV:   2    -0.260277811884E+02   -0.84911E-03   -0.16601E-02  2144   0.464E-01    0.230E+00
DAV:   3    -0.260282175432E+02   -0.43635E-03   -0.74298E-03  1936   0.263E-01    0.357E+00
DAV:   4    -0.260278520615E+02    0.36548E-03   -0.11732E-03  1968   0.102E-01    0.995E-01
DAV:   5    -0.260279648157E+02   -0.11275E-03   -0.35611E-04  1808   0.728E-02    0.109E+00
DAV:   6    -0.260279395677E+02    0.25248E-04   -0.12225E-04  1952   0.244E-02    0.160E-02
DAV:   7    -0.260279407409E+02   -0.11732E-05   -0.59631E-07  1472   0.337E-03    0.215E-02
DAV:   8    -0.260279410320E+02   -0.29111E-06   -0.41271E-07  1632   0.324E-03
   1 F= -.26027941E+02 E0= -.26027941E+02  d E =-.547858E-21
  in kB      49.68683    49.68683    49.68683     0.00000     0.00000     0.00000
  external pressure =       49.69 kB  Pullay stress =        0.00 kB
